# Thermoelectric transport: VBSO3, polymorph S12

The nominal charges in VBSO3 are V +5, B +3, S -2 and O -2.

Seebeck coefficient from the bands alone at 300 K, by net doping, for S12 with a gap of 1.10 eV, in μV/K (VASP, r²SCAN+U without spin–orbit coupling; BoltzTraP2; ± is the largest change with a tenth of the k-points left out)
| State | Carriers | 10¹⁸ per cm³ | 10¹⁹ | 10²⁰ | 10¹⁹, with the rate following the density of states |
| --- | --- | --- | --- | --- | --- |
| S12 | holes | +691 | +492 ± 1 | +292 | +502 |

Flat bands
The electrons of S12 have a mass over 30, so a band's Seebeck coefficient doesn't apply to them.

Spins
U − J is 1.9 eV on V d, as fixed by matching HSE06's moment in this compound. The moments were started opposed, as in the lowest of the calculated orders, and the cell ended with 0.0 μB. That state is kept at every temperature.

No power factor or zT
Neither is given for holes and electrons, since their scattering wasn't calculated.
